# Tests for magnetic moments: Ga2Sb5F21

The nominal charges in Ga2Sb5F21 are Ga +3, Sb +3 and F -1.

Our DFT code, spin-polarised r²SCAN, polymorph S1, seeded moments: parallel (some lines and columns)
Crystal: 28 atoms, lattice volume = 403.545 Å³
Starting moments: Σ|m| = 28 μB on 28 of 28 sites
SCF iter   1: F=-57081.372489 eV  dr2=2.37e1  M=0.000 μB ∫|m|=4.217 μB
SCF iter   2: F=-57089.170687 eV  dr2=8.80e0  M=0.000 μB ∫|m|=3.040 μB
SCF iter   9: F=-57092.061280 eV  dr2=2.94e-5  M=0.000 μB ∫|m|=0.192 μB
SCF iter  17: F=-57092.062971 eV  dr2=1.47e-10  M=0.000 μB ∫|m|=0.000 μB
SCF converged after 17 iterations
Magnetization: 0.0000 μB (124.0000 up, 124.0000 down)
Absolute magnetization: 0.0000 μB (∫|ρ↑−ρ↓|, with the PAW one-centre terms)
E sigma→0 (E₀):  -57092.062971 eV

Our DFT code, spin-polarised r²SCAN, polymorph S1, seeded moments: opposed 1 (some lines and columns)
Crystal: 28 atoms, lattice volume = 403.545 Å³
Starting moments: Σ|m| = 28 μB on 28 of 28 sites
SCF iter   1: F=-57080.426485 eV  dr2=2.40e1  M=0.000 μB ∫|m|=4.668 μB
SCF iter   2: F=-57088.818957 eV  dr2=8.80e0  M=0.000 μB ∫|m|=3.517 μB
SCF iter  10: F=-57092.062733 eV  dr2=1.84e-4  M=0.000 μB ∫|m|=0.042 μB
SCF iter  18: F=-57092.062971 eV  dr2=5.11e-12  M=0.000 μB ∫|m|=0.000 μB
SCF converged after 18 iterations
Magnetization: 0.0000 μB (124.0000 up, 124.0000 down)
Absolute magnetization: 0.0000 μB (∫|ρ↑−ρ↓|, with the PAW one-centre terms)
E sigma→0 (E₀):  -57092.062971 eV

Our DFT code, spin-polarised r²SCAN, polymorph S1, seeded moments: opposed 2 (some lines and columns)
Crystal: 28 atoms, lattice volume = 403.545 Å³
Starting moments: Σ|m| = 28 μB on 28 of 28 sites
SCF iter   1: F=-57080.449021 eV  dr2=2.40e1  M=0.000 μB ∫|m|=4.503 μB
SCF iter   2: F=-57088.841188 eV  dr2=8.81e0  M=0.000 μB ∫|m|=3.389 μB
SCF iter  10: F=-57092.062745 eV  dr2=1.76e-4  M=0.000 μB ∫|m|=0.039 μB
SCF iter  18: F=-57092.062971 eV  dr2=4.11e-12  M=0.000 μB ∫|m|=0.000 μB
SCF converged after 18 iterations
Magnetization: 0.0000 μB (124.0000 up, 124.0000 down)
Absolute magnetization: 0.0000 μB (∫|ρ↑−ρ↓|, with the PAW one-centre terms)
E sigma→0 (E₀):  -57092.062971 eV

Our DFT code, spin-polarised r²SCAN, polymorph S23, seeded moments: parallel (some lines and columns)
Crystal: 56 atoms, lattice volume = 840.736 Å³
Starting moments: Σ|m| = 56 μB on 56 of 56 sites
SCF iter   1: F=-114161.185059 eV  dr2=4.95e1  M=0.000 μB ∫|m|=8.480 μB
SCF iter   2: F=-114177.893201 eV  dr2=1.80e1  M=0.000 μB ∫|m|=6.118 μB
SCF iter   9: F=-114183.940858 eV  dr2=2.90e-5  M=0.000 μB ∫|m|=0.389 μB
SCF iter  17: F=-114183.944296 eV  dr2=1.52e-10  M=0.000 μB ∫|m|=0.000 μB
SCF converged after 17 iterations
Magnetization: 0.0000 μB (248.0000 up, 248.0000 down)
Absolute magnetization: 0.0000 μB (∫|ρ↑−ρ↓|, with the PAW one-centre terms)
E sigma→0 (E₀):  -114183.944296 eV

Our DFT code, spin-polarised r²SCAN, polymorph S23, seeded moments: opposed 1 (some lines and columns)
Crystal: 56 atoms, lattice volume = 840.736 Å³
Starting moments: Σ|m| = 56 μB on 56 of 56 sites
SCF iter   1: F=-114159.307348 eV  dr2=5.02e1  M=0.000 μB ∫|m|=9.304 μB
SCF iter   2: F=-114177.285264 eV  dr2=1.80e1  M=0.000 μB ∫|m|=6.987 μB
SCF iter  10: F=-114183.944004 eV  dr2=2.61e-4  M=0.000 μB ∫|m|=0.052 μB
SCF iter  18: F=-114183.944296 eV  dr2=2.28e-11  M=0.000 μB ∫|m|=0.000 μB
SCF converged after 18 iterations
Magnetization: 0.0000 μB (248.0000 up, 248.0000 down)
Absolute magnetization: 0.0001 μB (∫|ρ↑−ρ↓|, with the PAW one-centre terms)
E sigma→0 (E₀):  -114183.944296 eV

Our DFT code, spin-polarised r²SCAN, polymorph S23, seeded moments: opposed 2 (some lines and columns)
Crystal: 56 atoms, lattice volume = 840.736 Å³
Starting moments: Σ|m| = 56 μB on 56 of 56 sites
SCF iter   1: F=-114159.348909 eV  dr2=5.03e1  M=0.000 μB ∫|m|=9.148 μB
SCF iter   2: F=-114177.320971 eV  dr2=1.80e1  M=0.000 μB ∫|m|=6.861 μB
SCF iter  10: F=-114183.944106 eV  dr2=1.82e-4  M=0.000 μB ∫|m|=0.048 μB
SCF iter  18: F=-114183.944296 eV  dr2=1.76e-11  M=0.000 μB ∫|m|=0.000 μB
SCF converged after 18 iterations
Magnetization: 0.0000 μB (248.0000 up, 248.0000 down)
Absolute magnetization: 0.0001 μB (∫|ρ↑−ρ↓|, with the PAW one-centre terms)
E sigma→0 (E₀):  -114183.944296 eV

Our DFT code, spin-polarised r²SCAN, polymorph S4, seeded moments: parallel (some lines and columns)
Crystal: 28 atoms, lattice volume = 414.153 Å³
Starting moments: Σ|m| = 28 μB on 28 of 28 sites
SCF iter   1: F=-57080.732671 eV  dr2=2.46e1  M=0.000 μB ∫|m|=4.245 μB
SCF iter   2: F=-57089.038871 eV  dr2=8.97e0  M=0.000 μB ∫|m|=3.060 μB
SCF iter   9: F=-57092.031077 eV  dr2=2.03e-5  M=0.000 μB ∫|m|=0.194 μB
SCF iter  17: F=-57092.032801 eV  dr2=1.20e-10  M=0.000 μB ∫|m|=0.000 μB
SCF converged after 17 iterations
Magnetization: 0.0000 μB (124.0000 up, 124.0000 down)
Absolute magnetization: 0.0000 μB (∫|ρ↑−ρ↓|, with the PAW one-centre terms)
E sigma→0 (E₀):  -57092.032801 eV

Our DFT code, spin-polarised r²SCAN, polymorph S4, seeded moments: opposed 1 (some lines and columns)
Crystal: 28 atoms, lattice volume = 414.153 Å³
Starting moments: Σ|m| = 28 μB on 28 of 28 sites
SCF iter   1: F=-57079.730867 eV  dr2=2.50e1  M=0.000 μB ∫|m|=4.774 μB
SCF iter   2: F=-57088.698288 eV  dr2=8.96e0  M=0.000 μB ∫|m|=3.588 μB
SCF iter  10: F=-57092.032637 eV  dr2=1.40e-4  M=0.000 μB ∫|m|=0.027 μB
SCF iter  18: F=-57092.032801 eV  dr2=5.49e-12  M=0.000 μB ∫|m|=0.000 μB
SCF converged after 18 iterations
Magnetization: 0.0000 μB (124.0000 up, 124.0000 down)
Absolute magnetization: 0.0000 μB (∫|ρ↑−ρ↓|, with the PAW one-centre terms)
E sigma→0 (E₀):  -57092.032801 eV

Our DFT code, spin-polarised r²SCAN, polymorph S4, seeded moments: opposed 2 (some lines and columns)
Crystal: 28 atoms, lattice volume = 414.153 Å³
Starting moments: Σ|m| = 28 μB on 28 of 28 sites
SCF iter   1: F=-57079.837862 eV  dr2=2.50e1  M=0.000 μB ∫|m|=4.433 μB
SCF iter   2: F=-57088.755068 eV  dr2=8.96e0  M=0.000 μB ∫|m|=3.331 μB
SCF iter  10: F=-57092.032637 eV  dr2=1.29e-4  M=0.000 μB ∫|m|=0.031 μB
SCF iter  18: F=-57092.032801 eV  dr2=8.36e-12  M=0.000 μB ∫|m|=0.000 μB
SCF converged after 18 iterations
Magnetization: 0.0000 μB (124.0000 up, 124.0000 down)
Absolute magnetization: 0.0000 μB (∫|ρ↑−ρ↓|, with the PAW one-centre terms)
E sigma→0 (E₀):  -57092.032801 eV

Our DFT code, spin-polarised r²SCAN, polymorph S444, seeded moments: parallel (some lines and columns)
Crystal: 56 atoms, lattice volume = 909.464 Å³
Starting moments: Σ|m| = 56 μB on 56 of 56 sites
SCF iter   1: F=-114159.550066 eV  dr2=5.16e1  M=0.000 μB ∫|m|=8.559 μB
SCF iter   2: F=-114177.466059 eV  dr2=1.83e1  M=0.000 μB ∫|m|=6.167 μB
SCF iter   9: F=-114183.637490 eV  dr2=3.66e-5  M=0.000 μB ∫|m|=0.396 μB
SCF iter  17: F=-114183.641028 eV  dr2=2.25e-10  M=0.000 μB ∫|m|=0.000 μB
SCF converged after 17 iterations
Magnetization: 0.0000 μB (248.0000 up, 248.0000 down)
Absolute magnetization: 0.0000 μB (∫|ρ↑−ρ↓|, with the PAW one-centre terms)
E sigma→0 (E₀):  -114183.641028 eV

Our DFT code, spin-polarised r²SCAN, polymorph S444, seeded moments: opposed 1 (some lines and columns)
Crystal: 56 atoms, lattice volume = 909.464 Å³
Starting moments: Σ|m| = 56 μB on 56 of 56 sites
SCF iter   1: F=-114157.508068 eV  dr2=5.24e1  M=0.000 μB ∫|m|=9.635 μB
SCF iter   2: F=-114176.791971 eV  dr2=1.83e1  M=0.000 μB ∫|m|=7.225 μB
SCF iter  10: F=-114183.640914 eV  dr2=4.79e-5  M=0.000 μB ∫|m|=0.056 μB
SCF iter  18: F=-114183.641028 eV  dr2=5.50e-11  M=0.000 μB ∫|m|=0.000 μB
SCF converged after 18 iterations
Magnetization: 0.0000 μB (248.0000 up, 248.0000 down)
Absolute magnetization: 0.0001 μB (∫|ρ↑−ρ↓|, with the PAW one-centre terms)
E sigma→0 (E₀):  -114183.641028 eV

Our DFT code, spin-polarised r²SCAN, polymorph S444, seeded moments: opposed 2 (some lines and columns)
Crystal: 56 atoms, lattice volume = 909.464 Å³
Starting moments: Σ|m| = 56 μB on 56 of 56 sites
SCF iter   1: F=-114157.820489 eV  dr2=5.23e1  M=0.000 μB ∫|m|=9.054 μB
SCF iter   2: F=-114176.921345 eV  dr2=1.83e1  M=0.000 μB ∫|m|=6.776 μB
SCF iter   9: F=-114183.636340 eV  dr2=1.02e-4  M=0.000 μB ∫|m|=0.439 μB
SCF iter  17: F=-114183.641028 eV  dr2=1.13e-10  M=0.000 μB ∫|m|=0.000 μB
SCF converged after 17 iterations
Magnetization: 0.0000 μB (248.0000 up, 248.0000 down)
Absolute magnetization: 0.0001 μB (∫|ρ↑−ρ↓|, with the PAW one-centre terms)
E sigma→0 (E₀):  -114183.641028 eV

Our DFT code, spin-polarised r²SCAN, polymorph S7, seeded moments: parallel (some lines and columns)
Crystal: 28 atoms, lattice volume = 417.295 Å³
Starting moments: Σ|m| = 28 μB on 28 of 28 sites
SCF iter   1: F=-57080.877033 eV  dr2=2.44e1  M=0.000 μB ∫|m|=4.229 μB
SCF iter   2: F=-57089.034692 eV  dr2=8.96e0  M=0.000 μB ∫|m|=3.053 μB
SCF iter  10: F=-57092.032360 eV  dr2=4.72e-5  M=0.000 μB ∫|m|=0.020 μB
SCF iter  18: F=-57092.032432 eV  dr2=8.83e-12  M=0.000 μB ∫|m|=0.000 μB
SCF converged after 18 iterations
Magnetization: 0.0000 μB (124.0000 up, 124.0000 down)
Absolute magnetization: 0.0000 μB (∫|ρ↑−ρ↓|, with the PAW one-centre terms)
E sigma→0 (E₀):  -57092.032432 eV

Our DFT code, spin-polarised r²SCAN, polymorph S7, seeded moments: opposed 1 (some lines and columns)
Crystal: 28 atoms, lattice volume = 417.295 Å³
Starting moments: Σ|m| = 28 μB on 28 of 28 sites
SCF iter   1: F=-57079.927501 eV  dr2=2.48e1  M=0.000 μB ∫|m|=4.616 μB
SCF iter   2: F=-57088.734492 eV  dr2=8.93e0  M=0.000 μB ∫|m|=3.476 μB
SCF iter   9: F=-57092.030176 eV  dr2=8.40e-5  M=0.000 μB ∫|m|=0.211 μB
SCF iter  17: F=-57092.032432 eV  dr2=6.13e-11  M=0.000 μB ∫|m|=0.000 μB
SCF converged after 17 iterations
Magnetization: 0.0000 μB (124.0000 up, 124.0000 down)
Absolute magnetization: 0.0000 μB (∫|ρ↑−ρ↓|, with the PAW one-centre terms)
E sigma→0 (E₀):  -57092.032432 eV

Our DFT code, spin-polarised r²SCAN, polymorph S7, seeded moments: opposed 2 (some lines and columns)
Crystal: 28 atoms, lattice volume = 417.295 Å³
Starting moments: Σ|m| = 28 μB on 28 of 28 sites
SCF iter   1: F=-57080.010312 eV  dr2=2.48e1  M=0.000 μB ∫|m|=4.542 μB
SCF iter   2: F=-57088.768563 eV  dr2=8.94e0  M=0.000 μB ∫|m|=3.412 μB
SCF iter  10: F=-57092.032244 eV  dr2=1.51e-4  M=0.000 μB ∫|m|=0.034 μB
SCF iter  18: F=-57092.032432 eV  dr2=6.18e-12  M=0.000 μB ∫|m|=0.000 μB
SCF converged after 18 iterations
Magnetization: 0.0000 μB (124.0000 up, 124.0000 down)
Absolute magnetization: 0.0000 μB (∫|ρ↑−ρ↓|, with the PAW one-centre terms)
E sigma→0 (E₀):  -57092.032432 eV

Our DFT code, spin-polarised r²SCAN, polymorph S3, seeded moments: parallel (some lines and columns)
Crystal: 28 atoms, lattice volume = 411.466 Å³
Starting moments: Σ|m| = 28 μB on 28 of 28 sites
SCF iter   1: F=-57080.821457 eV  dr2=2.46e1  M=0.000 μB ∫|m|=4.219 μB
SCF iter   2: F=-57089.077950 eV  dr2=9.02e0  M=0.000 μB ∫|m|=3.046 μB
SCF iter   9: F=-57092.103387 eV  dr2=1.57e-5  M=0.000 μB ∫|m|=0.192 μB
SCF iter  17: F=-57092.105079 eV  dr2=9.66e-11  M=0.000 μB ∫|m|=0.000 μB
SCF converged after 17 iterations
Magnetization: 0.0000 μB (124.0000 up, 124.0000 down)
Absolute magnetization: 0.0000 μB (∫|ρ↑−ρ↓|, with the PAW one-centre terms)
E sigma→0 (E₀):  -57092.105079 eV

Our DFT code, spin-polarised r²SCAN, polymorph S3, seeded moments: opposed 1 (some lines and columns)
Crystal: 28 atoms, lattice volume = 411.466 Å³
Starting moments: Σ|m| = 28 μB on 28 of 28 sites
SCF iter   1: F=-57079.853107 eV  dr2=2.50e1  M=0.000 μB ∫|m|=4.799 μB
SCF iter   2: F=-57088.746051 eV  dr2=9.01e0  M=0.000 μB ∫|m|=3.608 μB
SCF iter  10: F=-57092.104922 eV  dr2=1.47e-4  M=0.000 μB ∫|m|=0.027 μB
SCF iter  18: F=-57092.105079 eV  dr2=5.21e-12  M=0.000 μB ∫|m|=0.000 μB
SCF converged after 18 iterations
Magnetization: 0.0000 μB (124.0000 up, 124.0000 down)
Absolute magnetization: 0.0000 μB (∫|ρ↑−ρ↓|, with the PAW one-centre terms)
E sigma→0 (E₀):  -57092.105079 eV

Our DFT code, spin-polarised r²SCAN, polymorph S3, seeded moments: opposed 2 (some lines and columns)
Crystal: 28 atoms, lattice volume = 411.466 Å³
Starting moments: Σ|m| = 28 μB on 28 of 28 sites
SCF iter   1: F=-57079.900427 eV  dr2=2.50e1  M=0.000 μB ∫|m|=4.445 μB
SCF iter   2: F=-57088.784849 eV  dr2=9.00e0  M=0.000 μB ∫|m|=3.348 μB
SCF iter  10: F=-57092.104933 eV  dr2=1.23e-4  M=0.000 μB ∫|m|=0.030 μB
SCF iter  18: F=-57092.105079 eV  dr2=6.27e-12  M=0.000 μB ∫|m|=0.000 μB
SCF converged after 18 iterations
Magnetization: 0.0000 μB (124.0000 up, 124.0000 down)
Absolute magnetization: 0.0000 μB (∫|ρ↑−ρ↓|, with the PAW one-centre terms)
E sigma→0 (E₀):  -57092.105079 eV

Our DFT code, spin-polarised r²SCAN, polymorph S486, seeded moments: parallel (some lines and columns)
Crystal: 28 atoms, lattice volume = 447.489 Å³
Starting moments: Σ|m| = 28 μB on 28 of 28 sites
SCF iter   1: F=-57080.018328 eV  dr2=2.54e1  M=0.000 μB ∫|m|=4.272 μB
SCF iter   2: F=-57088.733791 eV  dr2=9.09e0  M=0.000 μB ∫|m|=3.079 μB
SCF iter   9: F=-57091.773968 eV  dr2=1.92e-5  M=0.000 μB ∫|m|=0.198 μB
SCF iter  17: F=-57091.775736 eV  dr2=1.44e-10  M=0.000 μB ∫|m|=0.000 μB
SCF converged after 17 iterations
Magnetization: 0.0000 μB (124.0000 up, 124.0000 down)
Absolute magnetization: 0.0000 μB (∫|ρ↑−ρ↓|, with the PAW one-centre terms)
E sigma→0 (E₀):  -57091.775736 eV

Our DFT code, spin-polarised r²SCAN, polymorph S486, seeded moments: opposed 1 (some lines and columns)
Crystal: 28 atoms, lattice volume = 447.489 Å³
Starting moments: Σ|m| = 28 μB on 28 of 28 sites
SCF iter   1: F=-57078.992239 eV  dr2=2.58e1  M=0.000 μB ∫|m|=4.769 μB
SCF iter   2: F=-57088.413656 eV  dr2=9.07e0  M=0.000 μB ∫|m|=3.573 μB
SCF iter  10: F=-57091.775572 eV  dr2=1.18e-4  M=0.000 μB ∫|m|=0.030 μB
SCF iter  18: F=-57091.775736 eV  dr2=7.08e-12  M=0.000 μB ∫|m|=0.000 μB
SCF converged after 18 iterations
Magnetization: 0.0000 μB (124.0000 up, 124.0000 down)
Absolute magnetization: 0.0000 μB (∫|ρ↑−ρ↓|, with the PAW one-centre terms)
E sigma→0 (E₀):  -57091.775736 eV

Our DFT code, spin-polarised r²SCAN, polymorph S486, seeded moments: opposed 2 (some lines and columns)
Crystal: 28 atoms, lattice volume = 447.489 Å³
Starting moments: Σ|m| = 28 μB on 28 of 28 sites
SCF iter   1: F=-57079.189590 eV  dr2=2.57e1  M=0.000 μB ∫|m|=4.527 μB
SCF iter   2: F=-57088.477651 eV  dr2=9.07e0  M=0.000 μB ∫|m|=3.384 μB
SCF iter  10: F=-57091.775572 eV  dr2=1.24e-4  M=0.000 μB ∫|m|=0.028 μB
SCF iter  18: F=-57091.775736 eV  dr2=6.40e-12  M=0.000 μB ∫|m|=0.000 μB
SCF converged after 18 iterations
Magnetization: 0.0000 μB (124.0000 up, 124.0000 down)
Absolute magnetization: 0.0000 μB (∫|ρ↑−ρ↓|, with the PAW one-centre terms)
E sigma→0 (E₀):  -57091.775736 eV

Our DFT code, spin-polarised r²SCAN, polymorph S489, seeded moments: parallel (some lines and columns)
Crystal: 28 atoms, lattice volume = 442.145 Å³
Starting moments: Σ|m| = 28 μB on 28 of 28 sites
SCF iter   1: F=-57079.985815 eV  dr2=2.54e1  M=0.000 μB ∫|m|=4.263 μB
SCF iter   2: F=-57088.712474 eV  dr2=9.11e0  M=0.000 μB ∫|m|=3.073 μB
SCF iter   9: F=-57091.761563 eV  dr2=2.77e-5  M=0.000 μB ∫|m|=0.196 μB
SCF iter  17: F=-57091.763321 eV  dr2=1.07e-10  M=0.000 μB ∫|m|=0.000 μB
SCF converged after 17 iterations
Magnetization: 0.0000 μB (124.0000 up, 124.0000 down)
Absolute magnetization: 0.0000 μB (∫|ρ↑−ρ↓|, with the PAW one-centre terms)
E sigma→0 (E₀):  -57091.763321 eV

Our DFT code, spin-polarised r²SCAN, polymorph S489, seeded moments: opposed 1 (some lines and columns)
Crystal: 28 atoms, lattice volume = 442.145 Å³
Starting moments: Σ|m| = 28 μB on 28 of 28 sites
SCF iter   1: F=-57078.964945 eV  dr2=2.58e1  M=0.000 μB ∫|m|=4.720 μB
SCF iter   2: F=-57088.381817 eV  dr2=9.10e0  M=0.000 μB ∫|m|=3.538 μB
SCF iter  10: F=-57091.763168 eV  dr2=1.23e-4  M=0.000 μB ∫|m|=0.031 μB
SCF iter  18: F=-57091.763321 eV  dr2=8.47e-12  M=0.000 μB ∫|m|=0.000 μB
SCF converged after 18 iterations
Magnetization: 0.0000 μB (124.0000 up, 124.0000 down)
Absolute magnetization: 0.0000 μB (∫|ρ↑−ρ↓|, with the PAW one-centre terms)
E sigma→0 (E₀):  -57091.763321 eV

Our DFT code, spin-polarised r²SCAN, polymorph S489, seeded moments: opposed 2 (some lines and columns)
Crystal: 28 atoms, lattice volume = 442.145 Å³
Starting moments: Σ|m| = 28 μB on 28 of 28 sites
SCF iter   1: F=-57078.979635 eV  dr2=2.59e1  M=0.000 μB ∫|m|=4.715 μB
SCF iter   2: F=-57088.395576 eV  dr2=9.10e0  M=0.000 μB ∫|m|=3.516 μB
SCF iter  10: F=-57091.763150 eV  dr2=1.43e-4  M=0.000 μB ∫|m|=0.029 μB
SCF iter  18: F=-57091.763321 eV  dr2=7.80e-12  M=0.000 μB ∫|m|=0.000 μB
SCF converged after 18 iterations
Magnetization: 0.0000 μB (124.0000 up, 124.0000 down)
Absolute magnetization: 0.0000 μB (∫|ρ↑−ρ↓|, with the PAW one-centre terms)
E sigma→0 (E₀):  -57091.763321 eV

Our DFT code, spin-polarised r²SCAN, polymorph S5, seeded moments: parallel (some lines and columns)
Crystal: 28 atoms, lattice volume = 411.437 Å³
Starting moments: Σ|m| = 28 μB on 28 of 28 sites
SCF iter   1: F=-57080.686999 eV  dr2=2.48e1  M=0.000 μB ∫|m|=4.227 μB
SCF iter   2: F=-57089.100151 eV  dr2=9.02e0  M=0.000 μB ∫|m|=3.048 μB
SCF iter   9: F=-57092.114101 eV  dr2=1.72e-5  M=0.000 μB ∫|m|=0.193 μB
SCF iter  17: F=-57092.115798 eV  dr2=5.91e-11  M=0.000 μB ∫|m|=0.000 μB
SCF converged after 17 iterations
Magnetization: 0.0000 μB (124.0000 up, 124.0000 down)
Absolute magnetization: 0.0000 μB (∫|ρ↑−ρ↓|, with the PAW one-centre terms)
E sigma→0 (E₀):  -57092.115798 eV

Our DFT code, spin-polarised r²SCAN, polymorph S5, seeded moments: opposed 1 (some lines and columns)
Crystal: 28 atoms, lattice volume = 411.437 Å³
Starting moments: Σ|m| = 28 μB on 28 of 28 sites
SCF iter   1: F=-57079.688218 eV  dr2=2.52e1  M=0.000 μB ∫|m|=4.690 μB
SCF iter   2: F=-57088.753218 eV  dr2=9.02e0  M=0.000 μB ∫|m|=3.524 μB
SCF iter  10: F=-57092.115598 eV  dr2=1.74e-4  M=0.000 μB ∫|m|=0.037 μB
SCF iter  18: F=-57092.115798 eV  dr2=3.84e-12  M=0.000 μB ∫|m|=0.000 μB
SCF converged after 18 iterations
Magnetization: 0.0000 μB (124.0000 up, 124.0000 down)
Absolute magnetization: 0.0000 μB (∫|ρ↑−ρ↓|, with the PAW one-centre terms)
E sigma→0 (E₀):  -57092.115798 eV

Our DFT code, spin-polarised r²SCAN, polymorph S5, seeded moments: opposed 2 (some lines and columns)
Crystal: 28 atoms, lattice volume = 411.437 Å³
Starting moments: Σ|m| = 28 μB on 28 of 28 sites
SCF iter   1: F=-57079.858820 eV  dr2=2.51e1  M=0.000 μB ∫|m|=4.458 μB
SCF iter   2: F=-57088.807797 eV  dr2=9.03e0  M=0.000 μB ∫|m|=3.354 μB
SCF iter  10: F=-57092.115586 eV  dr2=1.63e-4  M=0.000 μB ∫|m|=0.039 μB
SCF iter  18: F=-57092.115798 eV  dr2=6.78e-12  M=0.000 μB ∫|m|=0.000 μB
SCF converged after 18 iterations
Magnetization: 0.0000 μB (124.0000 up, 124.0000 down)
Absolute magnetization: 0.0000 μB (∫|ρ↑−ρ↓|, with the PAW one-centre terms)
E sigma→0 (E₀):  -57092.115798 eV

Our DFT code, spin-polarised r²SCAN, polymorph S6, seeded moments: parallel (some lines and columns)
Crystal: 56 atoms, lattice volume = 805.261 Å³
Starting moments: Σ|m| = 56 μB on 56 of 56 sites
SCF iter   1: F=-114161.876477 eV  dr2=4.83e1  M=0.000 μB ∫|m|=8.458 μB
SCF iter   2: F=-114178.106748 eV  dr2=1.78e1  M=0.000 μB ∫|m|=6.094 μB
SCF iter   9: F=-114184.020830 eV  dr2=8.22e-5  M=0.000 μB ∫|m|=0.385 μB
SCF iter  17: F=-114184.024258 eV  dr2=2.64e-10  M=0.000 μB ∫|m|=0.000 μB
SCF converged after 17 iterations
Magnetization: 0.0000 μB (248.0000 up, 248.0000 down)
Absolute magnetization: 0.0001 μB (∫|ρ↑−ρ↓|, with the PAW one-centre terms)
E sigma→0 (E₀):  -114184.024258 eV

Our DFT code, spin-polarised r²SCAN, polymorph S6, seeded moments: opposed 1 (some lines and columns)
Crystal: 56 atoms, lattice volume = 805.261 Å³
Starting moments: Σ|m| = 56 μB on 56 of 56 sites
SCF iter   1: F=-114160.044135 eV  dr2=4.90e1  M=0.000 μB ∫|m|=9.253 μB
SCF iter   2: F=-114177.458259 eV  dr2=1.78e1  M=0.000 μB ∫|m|=6.975 μB
SCF iter  10: F=-114184.023891 eV  dr2=3.10e-4  M=0.000 μB ∫|m|=0.071 μB
SCF iter  18: F=-114184.024258 eV  dr2=1.19e-11  M=0.000 μB ∫|m|=0.000 μB
SCF converged after 18 iterations
Magnetization: 0.0000 μB (248.0000 up, 248.0000 down)
Absolute magnetization: 0.0001 μB (∫|ρ↑−ρ↓|, with the PAW one-centre terms)
E sigma→0 (E₀):  -114184.024258 eV

Our DFT code, spin-polarised r²SCAN, polymorph S6, seeded moments: opposed 2 (some lines and columns)
Crystal: 56 atoms, lattice volume = 805.261 Å³
Starting moments: Σ|m| = 56 μB on 56 of 56 sites
SCF iter   1: F=-114160.172789 eV  dr2=4.90e1  M=0.000 μB ∫|m|=8.819 μB
SCF iter   2: F=-114177.528263 eV  dr2=1.78e1  M=0.000 μB ∫|m|=6.639 μB
SCF iter  10: F=-114184.023788 eV  dr2=3.50e-4  M=0.000 μB ∫|m|=0.087 μB
SCF iter  18: F=-114184.024258 eV  dr2=1.42e-11  M=0.000 μB ∫|m|=0.000 μB
SCF converged after 18 iterations
Magnetization: 0.0000 μB (248.0000 up, 248.0000 down)
Absolute magnetization: 0.0001 μB (∫|ρ↑−ρ↓|, with the PAW one-centre terms)
E sigma→0 (E₀):  -114184.024258 eV

Our DFT code, spin-polarised r²SCAN, polymorph S8, seeded moments: parallel (some lines and columns)
Crystal: 28 atoms, lattice volume = 416.699 Å³
Starting moments: Σ|m| = 28 μB on 28 of 28 sites
SCF iter   1: F=-57080.750752 eV  dr2=2.45e1  M=0.000 μB ∫|m|=4.237 μB
SCF iter   2: F=-57089.029032 eV  dr2=8.95e0  M=0.000 μB ∫|m|=3.056 μB
SCF iter   9: F=-57092.004879 eV  dr2=1.77e-5  M=0.000 μB ∫|m|=0.194 μB
SCF iter  17: F=-57092.006598 eV  dr2=9.80e-11  M=0.000 μB ∫|m|=0.000 μB
SCF converged after 17 iterations
Magnetization: 0.0000 μB (124.0000 up, 124.0000 down)
Absolute magnetization: 0.0000 μB (∫|ρ↑−ρ↓|, with the PAW one-centre terms)
E sigma→0 (E₀):  -57092.006598 eV

Our DFT code, spin-polarised r²SCAN, polymorph S8, seeded moments: opposed 1 (some lines and columns)
Crystal: 28 atoms, lattice volume = 416.699 Å³
Starting moments: Σ|m| = 28 μB on 28 of 28 sites
SCF iter   1: F=-57079.784318 eV  dr2=2.49e1  M=0.000 μB ∫|m|=4.662 μB
SCF iter   2: F=-57088.696870 eV  dr2=8.95e0  M=0.000 μB ∫|m|=3.508 μB
SCF iter  10: F=-57092.006443 eV  dr2=1.32e-4  M=0.000 μB ∫|m|=0.028 μB
SCF iter  18: F=-57092.006598 eV  dr2=6.38e-12  M=0.000 μB ∫|m|=0.000 μB
SCF converged after 18 iterations
Magnetization: 0.0000 μB (124.0000 up, 124.0000 down)
Absolute magnetization: 0.0000 μB (∫|ρ↑−ρ↓|, with the PAW one-centre terms)
E sigma→0 (E₀):  -57092.006598 eV

Our DFT code, spin-polarised r²SCAN, polymorph S8, seeded moments: opposed 2 (some lines and columns)
Crystal: 28 atoms, lattice volume = 416.699 Å³
Starting moments: Σ|m| = 28 μB on 28 of 28 sites
SCF iter   1: F=-57079.791869 eV  dr2=2.50e1  M=0.000 μB ∫|m|=4.591 μB
SCF iter   2: F=-57088.717899 eV  dr2=8.95e0  M=0.000 μB ∫|m|=3.430 μB
SCF iter  10: F=-57092.006431 eV  dr2=1.26e-4  M=0.000 μB ∫|m|=0.032 μB
SCF iter  18: F=-57092.006598 eV  dr2=6.90e-12  M=0.000 μB ∫|m|=0.000 μB
SCF converged after 18 iterations
Magnetization: 0.0000 μB (124.0000 up, 124.0000 down)
Absolute magnetization: 0.0000 μB (∫|ρ↑−ρ↓|, with the PAW one-centre terms)
E sigma→0 (E₀):  -57092.006598 eV

Our DFT code, spin-polarised r²SCAN, polymorph S96, seeded moments: parallel (some lines and columns)
Crystal: 28 atoms, lattice volume = 419.108 Å³
Starting moments: Σ|m| = 28 μB on 28 of 28 sites
SCF iter   1: F=-57080.275533 eV  dr2=2.51e1  M=0.000 μB ∫|m|=4.257 μB
SCF iter   2: F=-57088.816899 eV  dr2=9.08e0  M=0.000 μB ∫|m|=3.071 μB
SCF iter   9: F=-57091.871513 eV  dr2=2.18e-5  M=0.000 μB ∫|m|=0.196 μB
SCF iter  17: F=-57091.873259 eV  dr2=1.08e-10  M=0.000 μB ∫|m|=0.000 μB
SCF converged after 17 iterations
Magnetization: 0.0000 μB (124.0000 up, 124.0000 down)
Absolute magnetization: 0.0000 μB (∫|ρ↑−ρ↓|, with the PAW one-centre terms)
E sigma→0 (E₀):  -57091.873259 eV

Our DFT code, spin-polarised r²SCAN, polymorph S96, seeded moments: opposed 1 (some lines and columns)
Crystal: 28 atoms, lattice volume = 419.108 Å³
Starting moments: Σ|m| = 28 μB on 28 of 28 sites
SCF iter   1: F=-57079.273502 eV  dr2=2.55e1  M=0.000 μB ∫|m|=4.846 μB
SCF iter   2: F=-57088.494494 eV  dr2=9.05e0  M=0.000 μB ∫|m|=3.635 μB
SCF iter  10: F=-57091.873116 eV  dr2=1.21e-4  M=0.000 μB ∫|m|=0.026 μB
SCF iter  18: F=-57091.873259 eV  dr2=6.46e-12  M=0.000 μB ∫|m|=0.000 μB
SCF converged after 18 iterations
Magnetization: 0.0000 μB (124.0000 up, 124.0000 down)
Absolute magnetization: 0.0000 μB (∫|ρ↑−ρ↓|, with the PAW one-centre terms)
E sigma→0 (E₀):  -57091.873259 eV

Our DFT code, spin-polarised r²SCAN, polymorph S96, seeded moments: opposed 2 (some lines and columns)
Crystal: 28 atoms, lattice volume = 419.108 Å³
Starting moments: Σ|m| = 28 μB on 28 of 28 sites
SCF iter   1: F=-57079.387153 eV  dr2=2.54e1  M=0.000 μB ∫|m|=4.581 μB
SCF iter   2: F=-57088.538150 eV  dr2=9.06e0  M=0.000 μB ∫|m|=3.423 μB
SCF iter  10: F=-57091.873145 eV  dr2=9.13e-5  M=0.000 μB ∫|m|=0.025 μB
SCF iter  18: F=-57091.873259 eV  dr2=9.56e-12  M=0.000 μB ∫|m|=0.000 μB
SCF converged after 18 iterations
Magnetization: 0.0000 μB (124.0000 up, 124.0000 down)
Absolute magnetization: 0.0000 μB (∫|ρ↑−ρ↓|, with the PAW one-centre terms)
E sigma→0 (E₀):  -57091.873259 eV
